# Thermodynamic integration for S1: MgTiH2N

Its self-consistent runs, the preliminary ones and those for corrections included. Energies and band edges depend on the cutoff and k-points, and different programs and functionals share no zero
| Program | Functional | Cutoff (eV) | Cell | Å³/atom | k-points | Energy (eV) | Pressure (GPa) | Largest force (eV/Å) |
| --- | --- | --- | --- | --- | --- | --- | --- | --- |
| VASP | r2scan+rvv10 | 600 | Mg12Ti12N12H24 | 8.869 | 30 | −472.89086 | −0.107 | 0.0409 |
| VASP | r2scan+rvv10 | 600 | Mg12Ti12N12H24 | 9.386 | 20 | −456.17746 | 2.531 | 4.4462 |
| VASP | r2scan+rvv10 | 600 | Mg24Ti24N24H48 | 9.676 | 20 | −919.92934 | −1.913 | 4.8877 |
| VASP | r2scan+rvv10 | 600 | Mg24Ti24N24H48 | 9.910 | 10 | −892.10126 | −2.551 | 5.4068 |
| VASP | r2scan+rvv10 | 600 | Mg12Ti12N12H24 | 8.937 | 20 | −470.02823 | −0.625 | 1.8506 |
| VASP | r2scan+rvv10 | 600 | Mg24Ti24N24H48 | 10.740 | 20 | −883.49060 | −5.204 | 5.1952 |
| VASP | r2scan+rvv10 | 600 | Mg24Ti24N24H48 | 10.245 | 10 | −896.39093 | −4.827 | 4.6981 |
| VASP | r2scan+rvv10 | 600 | Mg12Ti12N12H24 | 9.529 | 20 | −461.75277 | −3.107 | 4.0878 |
| VASP | r2scan+rvv10 | 600 | Mg24Ti24N24H48 | 9.244 | 20 | −932.31268 | −1.163 | 3.2015 |
| VASP | r2scan+rvv10 | 600 | Mg24Ti24N24H48 | 10.060 | 10 | −905.82467 | −4.579 | 4.2881 |
| VASP | r2scan+rvv10 | 600 | Mg12Ti12N12H24 | 9.464 | 20 | −466.17110 | −2.032 | 2.7011 |
| VASP | r2scan+rvv10 | 600 | Mg24Ti24N24H48 | 9.089 | 20 | −939.01563 | −1.190 | 2.0784 |
| VASP | r2scan+rvv10 | 600 | Mg24Ti24N24H48 | 9.034 | 10 | −935.02524 | −0.943 | 3.9688 |
| VASP | r2scan+rvv10 | 600 | Mg12Ti12N12H24 | 10.097 | 20 | −445.51916 | −3.298 | 4.8866 |
